# Phonons of GaCu5 in DFT: Na3Li3In3Ga3Cu4C4

Calculated with VASP (r²SCAN+rVV10) and phonopy.

## The displacements

| Run | Atom | Displacement (Å) | Energy above the undisplaced cell (meV) | Restoring force over displacement (eV/Å²) | Electronic steps |
| --- | --- | --- | --- | --- | --- |
| 1 | Ga 1 | 0.0090 −0.0156 0.0086 | 1.68 | 7.970 | 5 |
| 2 | Cu 17 | 0.0090 −0.0156 0.0086 | 1.46 | 6.945 | 15 |
| 3 | Cu 33 | −0.0000 0.0135 0.0148 | 1.35 | 6.921 | 15 |
| 4 | Cu 33 | 0.0151 −0.0131 0.0000 | 0.71 | 6.955 | 13 |
| 5 | Cu 65 | −0.0000 0.0135 0.0148 | 1.50 | 6.795 | 15 |
| 6 | Cu 65 | 0.0151 −0.0131 0.0000 | 1.42 | 7.111 | 15 |
| 7 | Ga 1 | −0.0090 0.0156 −0.0086 | 1.31 | 7.880 | 5 |
| 8 | Cu 17 | −0.0090 0.0156 −0.0086 | 1.16 | 7.029 | 5 |
| 9 | Cu 33 | 0.0000 −0.0135 −0.0148 | 1.25 | 6.910 | 15 |
| 10 | Cu 33 | −0.0151 0.0131 0.0000 | 1.83 | 6.988 | 15 |
| 11 | Cu 65 | 0.0000 −0.0135 −0.0148 | 1.05 | 6.796 | 15 |
| 12 | Cu 65 | −0.0151 0.0131 0.0000 | 1.38 | 7.086 | 15 |

## The run that the report quotes

```
       N       E                     dE             d eps       ncg     rms          rms(c)
DAV:   1    -0.102824608698E+04   -0.10282E+04   -0.48048E-05 13395   0.152E-02    0.103E-02
DAV:   2    -0.102824608580E+04    0.11819E-05   -0.59926E-06 11460   0.227E-02    0.341E-03
DAV:   3    -0.102824608546E+04    0.33568E-06   -0.31517E-06 10785   0.703E-03    0.274E-03
DAV:   4    -0.102824608503E+04    0.43493E-06   -0.12688E-06 10320   0.353E-03    0.199E-03
DAV:   5    -0.102824608407E+04    0.95658E-06   -0.57858E-07 10245   0.216E-03
   1 F= -.10282461E+04 E0= -.10281747E+04  d E =-.142777E+00
```

```
  FREE ENERGIE OF THE ION-ELECTRON SYSTEM (eV)
  ---------------------------------------------------
  free  energy   TOTEN  =     -1028.24608407 eV

  energy  without entropy=    -1028.10330698  energy(sigma->0) =    -1028.17469553
 POSITION                                       TOTAL-FORCE (eV/Angst)
 -----------------------------------------------------------------------------------
      2.93014      0.00000      4.18488        -0.013773      0.000311      0.000931
      2.93014      0.00000      8.36975        -0.015289     -0.000080     -0.000028
      2.93014      0.00000     12.55463        -0.015341     -0.000078      0.000022
      2.93014     -7.63111      8.36975        -0.015701      0.000494     -0.000278
      7.33596     -7.63111     12.55463        -0.015157      0.000363      0.000072
      7.33596      0.00000      8.36975        -0.002547      0.003229      0.019475
      7.33596     -7.63111      4.18488        -0.018049      0.003520      0.001812
      7.33596     -7.63111      8.36975        -0.015320      0.000261     -0.000155
      0.72723     -3.81556     12.55463        -0.015583     -0.001296     -0.000201
      0.72723      3.81556      8.36975        -0.015116     -0.001367     -0.000390
      0.72723     -3.81556      4.18488        -0.014818     -0.001952      0.000839
      0.72723     -3.81556      8.36975        -0.015811     -0.001875      0.000559
      5.13305     -3.81556     12.55463        -0.015189      0.000308     -0.000280
      5.13305    -11.44667      8.36975        -0.015372      0.000209     -0.000287
      5.13305     -3.81556      4.18488        -0.015426     -0.000111      0.000392
      5.13305     -3.81556      8.36975        -0.015266     -0.000012      0.000310
      0.73784      1.27798      4.18488         0.028561      0.002886      0.001782
      0.73784      1.27798      8.36975         0.029998     -0.001548     -0.000044
      0.73784      1.27798     12.55463         0.030023     -0.001814      0.000296
      0.73784     -6.35313      8.36975         0.020908     -0.010950      0.019717
      5.14367     -6.35313     12.55463         0.029854     -0.001519     -0.000151
      5.14367      1.27798      8.36975         0.031591     -0.001596      0.000754
      5.14367     -6.35313      4.18488         0.031131     -0.001528     -0.000238
      5.14367     -6.35313      8.36975         0.029889     -0.001416     -0.000064
      7.34658    -10.16869     12.55463         0.029977     -0.000928      0.000073
      7.34658     -2.53757      8.36975         0.029705     -0.000691     -0.000324
      7.34658    -10.16869      4.18488         0.028824     -0.001994      0.000770
      7.34658    -10.16869      8.36975         0.029995     -0.000873     -0.000123
      2.94076     -2.53757     12.55463         0.029973     -0.001211     -0.000274
      2.94076    -10.16869      8.36975         0.030794     -0.002072     -0.000506
      2.94076     -2.53757      4.18488         0.031122     -0.002641      0.001215
      2.94076     -2.53757      8.36975         0.030037     -0.001436      0.000131
      7.34658     -5.09354      4.18488         0.030291      0.001204     -0.000669
      7.34658     -5.09354      8.36975         0.030130      0.001685      0.000018
      7.34658     -5.09354     12.55463         0.030209      0.001632     -0.000059
      7.34658    -12.72465      8.36975         0.031370      0.000053      0.001080
      2.94076     -5.09354     12.55463         0.030223      0.001612      0.000012
      2.94076      2.53757      8.36975         0.030327      0.001258     -0.000040
      2.94076     -5.09354      4.18488         0.030320      0.001260     -0.000023
      2.94076     -5.09354      8.36975         0.029869      0.000990      0.000571
      5.14367     -1.27798      4.18488         0.029844      0.001541     -0.000119
      5.14367     -1.27798      8.36975         0.030312      0.001522      0.000392
      5.14367     -1.27798     12.55463         0.029800      0.001612      0.000066
      5.14367     -8.90909      8.36975         0.030046      0.001502     -0.000061
      0.73784     -1.27798     12.55463         0.029958      0.001370     -0.000142
      0.73784      6.35313      8.36975         0.030770     -0.000207     -0.006983
      0.73784     -1.27798      4.18488         0.039437     -0.015297      0.030671
      0.73784     -1.27798      8.36975         0.029868      0.001038      0.000328
      2.20291     -6.35926     10.46219        -0.014033     -0.009003     -0.001964
      2.20291      1.27185      6.27732        -0.013075     -0.012365      0.000533
      2.20291      1.27185     10.46219        -0.012672     -0.013269     -0.000112
      2.20291     -6.35926      6.27732        -0.013288     -0.012614     -0.000179
      6.60874     -6.35926     10.46219        -0.013151     -0.013135     -0.000095
      6.60874     -6.35926     14.64707        -0.012990     -0.012329      0.000433
      6.60874     -6.35926      2.09244         0.016264     -0.027227     -0.001754
      6.60874     -6.35926      6.27732        -0.013361     -0.012365     -0.000167
      0.00000     -2.54370     10.46219        -0.013024     -0.012261      0.000198
     -0.00000      5.08741      6.27732        -0.013414     -0.012475      0.000296
     -0.00000      5.08741     10.46219        -0.014679     -0.046873     -0.002042
      0.00000     -2.54370      6.27732        -0.012958     -0.013034      0.000568
      4.40582     -2.54370     10.46219        -0.013827     -0.012775     -0.000146
      4.40582     -2.54370     14.64707        -0.013451     -0.012362      0.000148
      4.40582     -2.54370      2.09244        -0.013670     -0.012742     -0.000108
      4.40582     -2.54370      6.27732        -0.013023     -0.012315      0.000170
      0.00000     -5.08741     10.46219        -0.015383     -0.020453     -0.001898
     -0.00000      2.54370      6.27732        -0.013449      0.012380      0.000113
     -0.00000      2.54370     10.46219        -0.013149      0.012722      0.000212
      0.00000     -5.08741      6.27732        -0.013790      0.011917      0.000860
      4.40582     -5.08741     10.46219        -0.013491      0.012615     -0.000130
      4.40582     -5.08741     14.64707        -0.013266      0.012541      0.000212
      4.40582     -5.08741      2.09244        -0.013595      0.012210      0.000040
      4.40582     -5.08741      6.27732        -0.013788      0.012680     -0.000008
      6.60874     -8.90296     10.46219        -0.013242      0.011980     -0.000145
      6.60874     -1.27185      6.27732        -0.013800      0.012499     -0.000110
      6.60874     -1.27185     10.46219        -0.015958      0.014963     -0.001973
      6.60874     -8.90296      6.27732        -0.014059      0.012569      0.000555
      2.20291     -1.27185     10.46219        -0.013503      0.011952     -0.000094
      2.20291     -1.27185     14.64707        -0.013821      0.012736      0.000179
      2.20291     -1.27185      2.09244         0.017065     -0.003548     -0.001935
      2.20291     -1.27185      6.27732        -0.013583      0.012290      0.000066
      0.00903     -0.01565      2.10102        -0.092402      0.126299     -0.062715
      0.00000     -0.00000      6.27732        -0.017737     -0.000645      0.000604
      0.00000      0.00000     10.46219        -0.017986      0.001089     -0.000063
     -0.00000      0.00000     14.64707        -0.017752     -0.000637      0.000594
      4.40582     -7.63111     10.46219        -0.016447     -0.000375      0.000030
      4.40582      0.00000      6.27732        -0.018172     -0.000318     -0.000430
      4.40582      0.00000     10.46219        -0.016470     -0.000392      0.000039
      4.40582     -7.63111      6.27732        -0.017622     -0.000284      0.000165
      6.60874     -3.81556      2.09244        -0.016919     -0.002038     -0.000123
      6.60874     -3.81556      6.27732        -0.017905      0.000246      0.000457
      6.60874     -3.81556     10.46219        -0.018140     -0.001249     -0.000131
      6.60874    -11.44667      6.27732        -0.017870      0.000574     -0.000601
      2.20291     -3.81556     10.46219        -0.018207     -0.001300     -0.000166
      2.20291      3.81556      6.27732        -0.017897      0.000111      0.000276
      2.20291     -3.81556      2.09244        -0.016815     -0.002041     -0.000148
      2.20291     -3.81556      6.27732        -0.017889      0.000683     -0.000361
 -----------------------------------------------------------------------------------
    total drift:                                0.002498      0.000531      0.000255
```

## Frequencies at the wave vectors that the supercell holds, in THz

(0.000, 0.500, −0.250): 2.31 2.44 3.53 3.54 3.55 3.58 4.41 4.97 4.99 5.10 5.62 6.09 6.18 6.33 6.37 6.84 6.85 6.92

(0.500, 0.000, 0.000): 2.34 2.36 2.39 2.39 3.80 3.99 3.99 4.00 5.48 5.60 5.98 5.99 6.06 6.08 6.62 6.66 6.84 6.84

(−0.250, −0.250, 0.375): 2.47 2.73 3.56 3.67 3.85 4.25 4.35 4.56 4.76 4.86 4.96 5.37 5.43 6.66 6.78 6.87 7.00 7.30

(0.000, 0.000, 0.500): 2.86 2.92 3.20 3.27 3.30 3.76 4.36 4.37 5.21 5.62 5.71 5.77 5.78 5.86 6.60 6.73 6.77 7.36

(0.500, 0.000, 0.500): 3.59 3.59 3.64 3.68 4.29 4.38 4.45 4.46 4.51 4.55 4.55 4.64 6.33 6.34 6.50 6.58 7.37 7.63

(0.500, 0.500, −0.250): 3.62 3.69 4.01 4.02 4.04 4.12 4.13 4.15 4.57 4.65 4.65 4.66 6.19 6.29 6.93 7.00 7.17 7.22
